# A search for the first decomposition for F1-1: Ti2Sn3S7O28

Its self-consistent runs, the preliminary ones and those for corrections included. Energies and band edges depend on the cutoff and k-points, and different programs and functionals share no zero
| Program | Functional | Cutoff (eV) | Cell | Å³/atom | k-points | Energy (eV) | Pressure (GPa) | Largest force (eV/Å) |
| --- | --- | --- | --- | --- | --- | --- | --- | --- |
| VASP | r2scan+rvv10 (spin) | 500 | Sn2O4 | 12.091 | 15 | −83.33456 |  | 0.0493 |
| VASP | r2scan+rvv10 | 600 | Sn2O4 | 12.034 | 12 | −83.33603 | −0.226 | 0.0032 |
| VASP | r2scan+rvv10 | 600 | Sn2O4 | 12.034 | 42 | −83.34061 | −0.148 | 0.0051 |
| VASP | r2scan+rvv10 (spin) | 500 | Sn4S6O24 | 15.006 | 4 | −332.94546 |  | 0.1870 |
| VASP | r2scan+rvv10 | 600 | Sn4S6O24 | 13.371 | 4 | −333.37958 | 0.051 | 0.0192 |
| VASP | r2scan+rvv10 | 600 | Sn4S6O24 | 13.378 | 4 | −333.38016 | 0.010 | 0.0060 |
| VASP | r2scan+rvv10 | 600 | Sn4S6O24 | 13.378 | 14 | −333.38136 | −0.036 | 0.0055 |
| VASP | r2scan+rvv10 (spin) | 500 | Ti1S2O8 | 12.332 | 8 | −97.65786 |  | 0.0593 |
| VASP | r2scan+rvv10 | 600 | Ti1S2O8 | 12.195 | 8 | −97.72668 | −0.054 | 0.0040 |
| VASP | r2scan+rvv10 | 600 | Ti1S2O8 | 12.195 | 30 | −97.72706 | −0.125 | 0.0039 |
| VASP | r2scan+rvv10 | 600 | S1O2 | 650.000 | 1 | −22.10580 | 0.001 | 0.0002 |
| VASP | r2scan+rvv10 | 600 | S1O2 | 650.000 | 1 | −22.10579 | 0.001 | 0.0003 |
| VASP | r2scan+rvv10 (spin) | 500 | Sn12O24 | 12.013 | 6 | −499.65001 |  | 0.0407 |
| VASP | r2scan+rvv10 | 600 | Sn12O24 | 11.934 | 6 | −499.66321 | 0.078 | 0.0116 |
| VASP | r2scan+rvv10 | 600 | Sn12O24 | 11.934 | 18 | −499.67825 | 0.075 | 0.0100 |
| VASP | r2scan+rvv10 (spin) | 500 | Ti4S4O20 | 12.010 | 8 | −269.55879 |  | 0.1167 |
| VASP | r2scan+rvv10 | 600 | Ti4S4O20 | 11.724 | 6 | −269.73210 | 0.053 | 0.0316 |
| VASP | r2scan+rvv10 | 600 | Ti4S4O20 | 11.724 | 24 | −269.73210 | 0.073 | 0.0326 |
| VASP | r2scan+rvv10 (spin) | 500 | Sn2S2O10 | 13.141 | 12 | −143.69741 |  | 0.1630 |
| VASP | r2scan+rvv10 | 600 | Sn2S2O10 | 12.905 | 10 | −143.76323 | 0.215 | 0.0310 |
| VASP | r2scan+rvv10 | 600 | Sn2S2O10 | 12.905 | 44 | −143.76404 | 0.199 | 0.0312 |
